# More states and competing phases in DFT: K3AgSe2O6

DFT here is VASP in r²SCAN+rVV10.

S4, as DFT relaxed it:
P-1; a 5.234, b 5.237, c 15.383, α 98.5, β 98.5, γ 92.8
K 2i 0.615 0.885 0.750
K 2i 0.794 0.037 0.090
K 2i 0.536 0.294 0.590
Ag 2i 0.897 0.603 0.250
Se 2i 0.289 0.523 0.100
Se 2i 0.023 0.788 0.600
O 2i 0.103 0.918 0.710
O 2i 0.940 0.532 0.393
O 2i 0.031 0.438 0.893
O 2i 0.582 0.398 0.789
O 2i 0.699 0.804 0.919
O 2i 0.696 0.801 0.581
K has 6 O at 2.67–3.01 Å; Ag has 4 O at 2.27–2.49 Å; Se has 3 O at 1.70–1.72 Å.

The relaxation of S4 on the coarser k-mesh, printed by the script:
step   energy/eV  volume/Å³  force/(eV/Å)  pressure/GPa  cycles
   1  -245.24442    416.983        0.7242         0.987      10
   2  -245.24503     408.68        0.7492         1.544      11
   3  -245.29268    411.632         0.045         0.068      11
   4   -245.2908    411.936        0.0614        -0.124      13
   5  -245.29481    411.349        0.0101        -0.022      11

VASP's OSZICAR for S4, on the final 5×5×2 k-mesh:
       N       E                     dE             d eps       ncg     rms          rms(c)
DAV:   1    -0.245291153829E+03   -0.24529E+03   -0.37188E+00  8424   0.139E+01    0.184E+00
DAV:   2    -0.245299755311E+03   -0.86015E-02   -0.32879E-01 11064   0.352E+00    0.128E+00
DAV:   3    -0.245298630840E+03    0.11245E-02   -0.24112E-02 10064   0.108E+00    0.859E-01
DAV:   4    -0.245297929345E+03    0.70150E-03   -0.86270E-03 11056   0.656E-01    0.203E-01
DAV:   5    -0.245297769728E+03    0.15962E-03   -0.15216E-03 10440   0.358E-01    0.171E-01
DAV:   6    -0.245297829332E+03   -0.59605E-04   -0.66958E-04 10824   0.128E-01    0.125E-01
DAV:   7    -0.245297826207E+03    0.31254E-05   -0.19316E-04  9336   0.144E-01    0.465E-02
DAV:   8    -0.245297826798E+03   -0.59075E-06   -0.58100E-05  8792   0.757E-02
   1 F= -.24529783E+03 E0= -.24529783E+03  d E =-.114861E-22

S5, as DFT relaxed it:
P21; a 6.986, b 5.611, c 10.800, α 90.0, β 93.1, γ 90.0
K 2a 0.648 0.707 0.950
K 2a 0.549 0.215 0.739
K 2a 0.671 0.221 0.398
Ag 2a 0.053 0.225 0.724
Se 2a 0.843 0.211 0.097
Se 2a 0.828 0.749 0.598
O 2a 0.724 0.433 0.167
O 2a 0.753 0.965 0.170
O 2a 0.724 0.198 0.957
O 2a 0.681 0.678 0.711
O 2a 0.687 0.709 0.467
O 2a 0.835 0.057 0.606
K has 6 or 7 O at 2.59–3.10 Å; Ag has 3 O at 2.15–2.51 Å; Se has 3 O at 1.69–1.73 Å.

The relaxation of S5 on the coarser k-mesh, printed by the script:
step   energy/eV  volume/Å³  force/(eV/Å)  pressure/GPa  cycles
   1  -245.18797    428.418        0.7987         0.905      10
   2  -245.19011    419.889        0.8339         1.341      12
   3  -245.24214    422.941         0.062         0.042      12
   4  -245.22284    423.921        0.2132        -0.299      11
   5  -245.24501    422.918         0.043          0.03      12
   6  -245.24574    422.779        0.0197        -0.007      11

VASP's OSZICAR for S5, on the final 4×4×2 k-mesh:
       N       E                     dE             d eps       ncg     rms          rms(c)
DAV:   1    -0.245248295686E+03   -0.24525E+03   -0.40385E+00  5640   0.147E+01    0.179E+00
DAV:   2    -0.245250290443E+03   -0.19948E-02   -0.35873E-01  7472   0.370E+00    0.150E+00
DAV:   3    -0.245248737899E+03    0.15525E-02   -0.26236E-02  7312   0.107E+00    0.111E+00
DAV:   4    -0.245246861834E+03    0.18761E-02   -0.90967E-03  7664   0.647E-01    0.197E-01
DAV:   5    -0.245246815766E+03    0.46068E-04   -0.23703E-03  7648   0.300E-01    0.224E-01
DAV:   6    -0.245246861472E+03   -0.45706E-04   -0.53351E-04  7232   0.145E-01    0.134E-01
DAV:   7    -0.245246852186E+03    0.92857E-05   -0.11407E-04  6792   0.105E-01    0.647E-02
DAV:   8    -0.245246862266E+03   -0.10080E-04   -0.52705E-05  5904   0.691E-02    0.202E-02
DAV:   9    -0.245246859941E+03    0.23257E-05   -0.66350E-06  3320   0.219E-02
   1 F= -.24524686E+03 E0= -.24524686E+03  d E =-.153858E-40

S6, as DFT relaxed it:
P1; a 5.752, b 6.989, c 15.781, α 89.3, β 81.1, γ 86.3
K 0.986 0.860 0.001
K 0.464 0.511 0.103
K 0.002 0.337 0.010
K 0.347 0.358 0.339
K 0.206 0.127 0.557
K 0.682 0.826 0.662
K 0.098 0.492 0.783
K 0.633 0.350 0.642
K 0.568 0.207 0.868
Ag 0.907 0.189 0.230
Ag 0.342 0.869 0.321
Ag 0.806 0.480 0.432
Se 0.910 0.689 0.232
Se 0.457 0.023 0.119
Se 0.216 0.645 0.531
Se 0.783 0.975 0.428
Se 0.541 0.684 0.882
Se 0.118 0.011 0.777
O 0.784 0.504 0.290
O 0.200 0.660 0.248
O 0.930 0.603 0.132
O 0.508 0.160 0.202
O 0.594 0.139 0.033
O 0.165 0.079 0.115
O 0.259 0.699 0.631
O 0.408 0.453 0.503
O 0.953 0.537 0.552
O 0.756 0.049 0.530
O 0.950 0.148 0.375
O 0.504 0.034 0.406
O 0.303 0.577 0.934
O 0.758 0.596 0.935
O 0.600 0.563 0.787
O 0.074 0.127 0.873
O 0.359 0.114 0.725
O 0.902 0.116 0.727
K has 6 to 8 O at 2.56–3.21 Å; Ag has 2 or 4 O at 2.13–2.54 Å; Se has 3 O at 1.68–1.73 Å.

The relaxation of S6 on the coarser k-mesh, printed by the script:
step   energy/eV  volume/Å³  force/(eV/Å)  pressure/GPa  cycles
   1  -367.81578    631.408        0.8277         0.934      12
   2  -367.80867    618.846        0.8293         1.605      12
   3  -367.88148    626.036        0.1301        -0.027      13
   4  -367.88647    624.591        0.1951        -0.147      12
   5  -367.89306     625.27        0.0589         0.004      13
   6  -367.89067    626.016        0.1289         0.101      12
   7  -367.89699    625.427        0.0262         0.012      13

VASP's OSZICAR for S6, on the final 4×4×2 k-mesh:
       N       E                     dE             d eps       ncg     rms          rms(c)
DAV:   1    -0.368092461324E+03   -0.36809E+03   -0.60412E+00 10664   0.188E+01    0.259E+00
DAV:   2    -0.368000060381E+03    0.92401E-01   -0.15969E+00 11328   0.944E+00    0.180E+00
DAV:   3    -0.367957143525E+03    0.42917E-01   -0.19629E-01 12680   0.272E+00    0.119E+00
DAV:   4    -0.367918036012E+03    0.39108E-01   -0.57540E-02 12824   0.223E+00    0.451E-01
DAV:   5    -0.367898794988E+03    0.19241E-01   -0.41448E-02 12400   0.168E+00    0.316E-01
DAV:   6    -0.367898750961E+03    0.44027E-04   -0.29321E-02 11816   0.802E-01    0.239E-01
DAV:   7    -0.367895459436E+03    0.32915E-02   -0.39411E-03 10560   0.536E-01    0.105E-01
DAV:   8    -0.367894906118E+03    0.55332E-03   -0.48342E-03 11648   0.342E-01    0.964E-02
DAV:   9    -0.367894919610E+03   -0.13492E-04   -0.17820E-03 11688   0.225E-01    0.431E-02
DAV:  10    -0.367894926163E+03   -0.65525E-05   -0.20779E-04 10168   0.784E-02    0.273E-02
DAV:  11    -0.367894918717E+03    0.74464E-05   -0.31614E-05  7656   0.508E-02
   1 F= -.36789492E+03 E0= -.36789492E+03  d E =-.891269E-43

S7, as DFT relaxed it:
P-1; a 5.267, b 5.270, c 15.360, α 98.8, β 99.7, γ 90.1
K 2i 0.200 0.463 0.410
K 2i 0.547 0.795 0.090
K 2i 0.390 0.629 0.750
Ag 2i 0.889 0.120 0.750
Se 2i 0.020 0.281 0.102
Se 2i 0.717 0.922 0.398
O 2i 0.933 0.038 0.893
O 2i 0.589 0.893 0.286
O 2i 0.300 0.385 0.581
O 2i 0.307 0.703 0.919
O 2i 0.096 0.406 0.213
O 2i 0.964 0.035 0.607
K has 6 O at 2.67–2.95 Å; Ag has 4 O at 2.28–2.48 Å; Se has 3 O at 1.70–1.72 Å.

The relaxation of S7 on the coarser k-mesh, printed by the script:
step   energy/eV  volume/Å³  force/(eV/Å)  pressure/GPa  cycles
   1  -245.21631    419.854        0.7235         0.973      10
   2  -245.21265    411.507        0.7419         1.594      11
   3  -245.26213    415.853        0.0427          0.08      12
   4  -245.25934    415.344        0.0588        -0.099      12
   5  -245.26321    415.068        0.0086             0      12

VASP's OSZICAR for S7, on the final 5×5×2 k-mesh:
       N       E                     dE             d eps       ncg     rms          rms(c)
DAV:   1    -0.245271434894E+03   -0.24527E+03   -0.39268E+00  7984   0.150E+01    0.193E+00
DAV:   2    -0.245268471124E+03    0.29638E-02   -0.34181E-01 10408   0.405E+00    0.138E+00
DAV:   3    -0.245266934371E+03    0.15368E-02   -0.29001E-02 10464   0.106E+00    0.893E-01
DAV:   4    -0.245266096446E+03    0.83793E-03   -0.57707E-03 10504   0.453E-01    0.224E-01
DAV:   5    -0.245266031423E+03    0.65023E-04   -0.16068E-03 11328   0.290E-01    0.206E-01
DAV:   6    -0.245266074731E+03   -0.43308E-04   -0.38194E-04 10256   0.106E-01    0.125E-01
DAV:   7    -0.245266057149E+03    0.17582E-04   -0.94993E-05  9608   0.926E-02    0.465E-02
DAV:   8    -0.245266063049E+03   -0.59001E-05   -0.32039E-05  6584   0.488E-02
   1 F= -.24526606E+03 E0= -.24526606E+03  d E =-.127359E-34

S8, as DFT relaxed it:
P1; a 5.813, b 6.873, c 15.923, α 91.3, β 99.5, γ 90.9
K 0.986 0.147 0.996
K 0.450 0.502 0.891
K 0.985 0.667 0.987
K 0.334 0.663 0.665
K 0.213 0.818 0.442
K 0.679 0.183 0.339
K 0.096 0.526 0.208
K 0.677 0.665 0.347
K 0.565 0.803 0.127
Ag 0.900 0.803 0.770
Ag 0.331 0.168 0.663
Ag 0.766 0.502 0.565
Se 0.901 0.305 0.766
Se 0.441 0.987 0.881
Se 0.226 0.332 0.450
Se 0.769 0.012 0.570
Se 0.540 0.322 0.113
Se 0.121 0.008 0.222
O 0.747 0.483 0.711
O 0.182 0.353 0.749
O 0.915 0.390 0.867
O 0.519 0.849 0.802
O 0.597 0.890 0.969
O 0.165 0.899 0.885
O 0.059 0.442 0.368
O 0.494 0.438 0.448
O 0.148 0.440 0.537
O 0.764 0.941 0.468
O 0.907 0.822 0.623
O 0.482 0.972 0.582
O 0.304 0.431 0.058
O 0.759 0.422 0.069
O 0.574 0.437 0.210
O 0.091 0.891 0.126
O 0.359 0.904 0.278
O 0.904 0.906 0.266
K has 6 to 8 O at 2.56–3.21 Å; Ag has 2 or 4 O at 2.14–2.47 Å; Se has 3 O at 1.68–1.73 Å.

The relaxation of S8 on the coarser k-mesh, printed by the script:
step   energy/eV  volume/Å³  force/(eV/Å)  pressure/GPa  cycles
   1  -367.72219    632.144        0.8165         0.938      12
   2  -367.70948    619.572        0.8244         1.649      12
   3  -367.78151    627.689        0.1872         0.016      12
   4  -367.78409    626.481        0.2055        -0.221      12
   5  -367.79572     627.06         0.061         0.017      12
   6  -367.79387    627.444         0.082         0.068      12
   7  -367.79764    627.155        0.0325         0.023      11

VASP's OSZICAR for S8, on the final 4×4×2 k-mesh:
       N       E                     dE             d eps       ncg     rms          rms(c)
DAV:   1    -0.367981363302E+03   -0.36798E+03   -0.61913E+00 10800   0.196E+01    0.240E+00
DAV:   2    -0.367926742759E+03    0.54621E-01   -0.16900E+00 11304   0.943E+00    0.178E+00
DAV:   3    -0.367875832384E+03    0.50910E-01   -0.19034E-01 12640   0.274E+00    0.117E+00
DAV:   4    -0.367829338760E+03    0.46494E-01   -0.56106E-02 12800   0.217E+00    0.428E-01
DAV:   5    -0.367808207598E+03    0.21131E-01   -0.38725E-02 12424   0.173E+00    0.323E-01
DAV:   6    -0.367807589194E+03    0.61840E-03   -0.30661E-02 11704   0.804E-01    0.246E-01
DAV:   7    -0.367803941075E+03    0.36481E-02   -0.47114E-03 10584   0.526E-01    0.101E-01
DAV:   8    -0.367803463550E+03    0.47752E-03   -0.51652E-03 11528   0.339E-01    0.985E-02
DAV:   9    -0.367803499665E+03   -0.36115E-04   -0.17633E-03 11512   0.221E-01    0.428E-02
DAV:  10    -0.367803502043E+03   -0.23779E-05   -0.19806E-04 10336   0.735E-02    0.248E-02
DAV:  11    -0.367803493459E+03    0.85839E-05   -0.35705E-05  7728   0.462E-02
   1 F= -.36780349E+03 E0= -.36780349E+03  d E =-.367278E-55

S9, as DFT relaxed it:
P1; a 5.653, b 6.937, c 21.363, α 88.6, β 88.8, γ 89.9
K 0.241 0.527 0.382
K 0.252 0.670 0.051
K 0.738 0.310 0.449
K 0.725 0.011 0.121
K 0.744 0.485 0.115
K 0.736 0.632 0.277
K 0.243 0.354 0.222
K 0.254 0.554 0.883
K 0.259 0.659 0.551
K 0.751 0.442 0.621
K 0.755 0.650 0.780
K 0.242 0.352 0.724
Ag 0.247 0.030 0.379
Ag 0.253 0.062 0.889
Ag 0.769 0.354 0.949
Ag 0.747 0.937 0.615
Se 0.249 0.187 0.037
Se 0.780 0.815 0.454
Se 0.743 0.141 0.292
Se 0.236 0.839 0.209
Se 0.217 0.156 0.547
Se 0.780 0.852 0.953
Se 0.739 0.161 0.802
Se 0.255 0.842 0.704
O 0.954 0.242 0.037
O 0.336 0.289 0.104
O 0.254 0.297 0.481
O 0.705 0.664 0.397
O 0.730 0.756 0.025
O 0.085 0.826 0.447
O 0.494 0.232 0.328
O 0.959 0.260 0.329
O 0.740 0.258 0.221
O 0.006 0.741 0.171
O 0.225 0.722 0.280
O 0.469 0.731 0.173
O 0.911 0.151 0.553
O 0.290 0.306 0.604
O 0.359 0.340 0.981
O 0.712 0.670 0.905
O 0.749 0.674 0.520
O 0.086 0.848 0.949
O 0.472 0.247 0.829
O 0.933 0.293 0.843
O 0.757 0.272 0.731
O 0.038 0.718 0.669
O 0.262 0.729 0.775
O 0.503 0.747 0.668
K has 6 or 7 O at 2.55–3.08 Å; Ag has 2 to 4 O at 2.14–2.51 Å; Se has 3 O at 1.69–1.73 Å.

The relaxation of S9 on the coarser k-mesh, printed by the script:
step   energy/eV  volume/Å³  force/(eV/Å)  pressure/GPa  cycles
   1  -490.32873      847.9        0.8093         0.914      13
   2   -490.3309    832.746        0.8248         1.374      12
   3  -490.42658    836.992        0.0788         0.027      11
   4  -490.39933     839.53        0.3046        -0.363      12
   5  -490.43672    839.333        0.0571        -0.027      11
   6  -490.43512    838.082        0.0712        -0.018      13
   7  -490.44045    837.308        0.0289        -0.005      12

VASP's OSZICAR for S9, on the final 4×4×1 k-mesh:
       N       E                     dE             d eps       ncg     rms          rms(c)
DAV:   1    -0.490457233508E+03   -0.49046E+03   -0.73154E+00  6592   0.198E+01    0.240E+00
DAV:   2    -0.490495015351E+03   -0.37782E-01   -0.15945E+00  7720   0.694E+00    0.214E+00
DAV:   3    -0.490478713076E+03    0.16302E-01   -0.13667E-01  8584   0.199E+00    0.153E+00
DAV:   4    -0.490446900413E+03    0.31813E-01   -0.43028E-02  8624   0.244E+00    0.468E-01
DAV:   5    -0.490442245348E+03    0.46551E-02   -0.50966E-02  8424   0.146E+00    0.392E-01
DAV:   6    -0.490443155386E+03   -0.91004E-03   -0.25563E-02  7328   0.729E-01    0.263E-01
DAV:   7    -0.490442020786E+03    0.11346E-02   -0.22705E-03  7192   0.401E-01    0.169E-01
DAV:   8    -0.490441645188E+03    0.37560E-03   -0.14706E-03  7584   0.196E-01    0.764E-02
DAV:   9    -0.490441545617E+03    0.99571E-04   -0.57603E-04  8272   0.185E-01    0.357E-02
DAV:  10    -0.490441560046E+03   -0.14429E-04   -0.44524E-04  6840   0.893E-02    0.293E-02
DAV:  11    -0.490441550228E+03    0.98185E-05   -0.66223E-05  5384   0.422E-02
   1 F= -.49044155E+03 E0= -.49044155E+03  d E =-.626115E-26

S10, as DFT relaxed it:
P1; a 5.865, b 7.098, c 15.395, α 87.8, β 81.3, γ 86.3
K 0.998 0.852 0.998
K 0.472 0.559 0.092
K 0.040 0.336 0.012
K 0.349 0.339 0.325
K 0.200 0.116 0.556
K 0.674 0.828 0.652
K 0.102 0.488 0.778
K 0.630 0.341 0.642
K 0.568 0.192 0.872
Ag 0.910 0.188 0.223
Ag 0.338 0.855 0.321
Ag 0.777 0.442 0.435
Se 0.852 0.673 0.238
Se 0.464 0.042 0.126
Se 0.212 0.629 0.521
Se 0.817 0.964 0.421
Se 0.559 0.672 0.873
Se 0.111 0.007 0.777
O 0.559 0.639 0.253
O 0.948 0.481 0.296
O 0.931 0.607 0.133
O 0.406 0.983 0.027
O 0.725 0.140 0.101
O 0.282 0.236 0.153
O 0.272 0.706 0.617
O 0.397 0.435 0.499
O 0.955 0.526 0.554
O 0.729 0.085 0.514
O 0.087 0.049 0.390
O 0.666 0.073 0.345
O 0.320 0.570 0.926
O 0.768 0.583 0.930
O 0.617 0.549 0.778
O 0.049 0.132 0.871
O 0.349 0.109 0.725
O 0.903 0.093 0.718
K has 6 to 8 O at 2.57–3.32 Å; Ag has 2 to 4 O at 2.13–2.44 Å; Se has 3 O at 1.68–1.73 Å.

The relaxation of S10 on the coarser k-mesh, printed by the script:
step   energy/eV  volume/Å³  force/(eV/Å)  pressure/GPa  cycles
   1  -367.73026    636.625        0.8236         0.947      12
   2  -367.72087    623.966        0.8173         1.629      13
   3  -367.80033     631.45        0.0769         0.045      12
   4  -367.79408     631.54        0.1581        -0.149      12
   5   -367.8052    631.746        0.0455         0.006      13
   6  -367.80437    631.757         0.036        -0.041      12

VASP's OSZICAR for S10, on the final 4×4×2 k-mesh:
       N       E                     dE             d eps       ncg     rms          rms(c)
DAV:   1    -0.368287742457E+03   -0.36829E+03   -0.71369E+00 11000   0.301E+01    0.305E+00
DAV:   2    -0.368087114526E+03    0.20063E+00   -0.26200E+00 11336   0.134E+01    0.201E+00
DAV:   3    -0.367970483975E+03    0.11663E+00   -0.34212E-01 12720   0.445E+00    0.133E+00
DAV:   4    -0.367868864599E+03    0.10162E+00   -0.13352E-01 12184   0.319E+00    0.467E-01
DAV:   5    -0.367829335218E+03    0.39529E-01   -0.89037E-02 12248   0.262E+00    0.425E-01
DAV:   6    -0.367828194383E+03    0.11408E-02   -0.58134E-02 11664   0.117E+00    0.313E-01
DAV:   7    -0.367820216977E+03    0.79774E-02   -0.97880E-03 10856   0.840E-01    0.143E-01
DAV:   8    -0.367819488647E+03    0.72833E-03   -0.11690E-02 11984   0.561E-01    0.117E-01
DAV:   9    -0.367819640567E+03   -0.15192E-03   -0.28979E-03 11000   0.290E-01    0.591E-02
DAV:  10    -0.367819603667E+03    0.36900E-04   -0.28254E-04 11768   0.120E-01    0.307E-02
DAV:  11    -0.367819625918E+03   -0.22251E-04   -0.17699E-04 10976   0.672E-02    0.808E-03
DAV:  12    -0.367819626112E+03   -0.19478E-06   -0.81974E-06  5880   0.239E-02
   1 F= -.36781963E+03 E0= -.36781963E+03  d E =-.224355E-29

S11, as DFT relaxed it:
P1; a 5.815, b 6.927, c 15.902, α 89.2, β 79.6, γ 89.9
K 0.012 0.861 0.996
K 0.546 0.498 0.895
K 0.006 0.343 0.988
K 0.674 0.353 0.666
K 0.762 0.146 0.441
K 0.326 0.827 0.338
K 0.886 0.485 0.208
K 0.284 0.349 0.353
K 0.421 0.205 0.129
Ag 0.108 0.175 0.771
Ag 0.669 0.868 0.676
Ag 0.231 0.468 0.567
Se 0.100 0.683 0.764
Se 0.561 0.014 0.883
Se 0.770 0.648 0.459
Se 0.233 0.973 0.570
Se 0.442 0.685 0.114
Se 0.867 0.006 0.222
O 0.230 0.487 0.710
O 0.812 0.656 0.752
O 0.091 0.613 0.866
O 0.495 0.135 0.797
O 0.391 0.123 0.967
O 0.831 0.106 0.889
O 0.920 0.626 0.358
O 0.502 0.556 0.450
O 0.884 0.467 0.512
O 0.249 0.064 0.470
O 0.049 0.131 0.630
O 0.502 0.041 0.592
O 0.689 0.589 0.057
O 0.234 0.581 0.068
O 0.412 0.565 0.209
O 0.904 0.123 0.125
O 0.626 0.114 0.277
O 0.081 0.102 0.268
K has 6 or 8 O at 2.60–3.22 Å; Ag has 2 or 4 O at 2.15–2.68 Å; Se has 3 O at 1.68–1.73 Å.

The relaxation of S11 on the coarser k-mesh, printed by the script:
step   energy/eV  volume/Å³  force/(eV/Å)  pressure/GPa  cycles
   1  -367.70633    634.101        0.8281         0.936      12
   2  -367.69604    621.492        0.8349         1.646      13
   3  -367.77284    630.049        0.1635        -0.054      13
   4  -367.77514    628.527        0.1629        -0.143      12
   5  -367.78295     629.23        0.0523        -0.009      12
   6  -367.78286    629.539         0.081             0      11
   7  -367.78378    629.023        0.0556        -0.019      11
   8   -367.7832    628.067        0.1086        -0.071      11
   9  -367.78603    628.393        0.0394          0.03      14
  10  -367.78597    630.545        0.0581        -0.015      12
  11  -367.78766    629.995        0.0311        -0.032      13

VASP's OSZICAR for S11, on the final 4×4×2 k-mesh:
       N       E                     dE             d eps       ncg     rms          rms(c)
DAV:   1    -0.367990824947E+03   -0.36799E+03   -0.60609E+00 10752   0.200E+01    0.243E+00
DAV:   2    -0.367924106324E+03    0.66719E-01   -0.17458E+00 11440   0.986E+00    0.183E+00
DAV:   3    -0.367873588803E+03    0.50518E-01   -0.19805E-01 12824   0.284E+00    0.119E+00
DAV:   4    -0.367823497089E+03    0.50092E-01   -0.60959E-02 12688   0.234E+00    0.435E-01
DAV:   5    -0.367801147241E+03    0.22350E-01   -0.45253E-02 12736   0.188E+00    0.336E-01
DAV:   6    -0.367800585807E+03    0.56143E-03   -0.33301E-02 11600   0.856E-01    0.249E-01
DAV:   7    -0.367796761598E+03    0.38242E-02   -0.46038E-03 10632   0.555E-01    0.106E-01
DAV:   8    -0.367796128473E+03    0.63313E-03   -0.55833E-03 11576   0.368E-01    0.925E-02
DAV:   9    -0.367796185139E+03   -0.56666E-04   -0.19861E-03 11464   0.235E-01    0.445E-02
DAV:  10    -0.367796189021E+03   -0.38819E-05   -0.21183E-04 10096   0.791E-02    0.271E-02
DAV:  11    -0.367796184652E+03    0.43689E-05   -0.42365E-05  8240   0.422E-02
   1 F= -.36779618E+03 E0= -.36779618E+03  d E =-.147186E-51

S12, as DFT relaxed it:
P1; a 5.249, b 5.274, c 15.417, α 80.8, β 80.5, γ 88.7
K 0.242 0.971 0.670
K 0.887 0.630 0.349
K 0.649 0.885 0.849
K 0.976 0.214 0.170
K 0.070 0.794 0.009
K 0.830 0.055 0.511
Ag 0.563 0.302 0.010
Ag 0.329 0.554 0.510
Se 0.420 0.152 0.363
Se 0.727 0.503 0.658
Se 0.160 0.350 0.863
Se 0.515 0.706 0.157
O 0.470 0.388 0.153
O 0.852 0.534 0.546
O 0.144 0.045 0.841
O 0.824 0.716 0.176
O 0.344 0.029 0.474
O 0.481 0.388 0.866
O 0.039 0.316 0.975
O 0.372 0.472 0.367
O 0.745 0.809 0.679
O 0.407 0.468 0.653
O 0.545 0.830 0.045
O 0.747 0.128 0.343
K has 6 O at 2.66–2.98 Å; Ag has 4 O at 2.29–2.48 Å; Se has 3 O at 1.70–1.72 Å.

The relaxation of S12 on the coarser k-mesh, printed by the script:
step   energy/eV  volume/Å³  force/(eV/Å)  pressure/GPa  cycles
   1  -245.19413    419.451        0.7208         0.958      11
   2  -245.19007    411.113        0.7437         1.589      11
   3  -245.23992    415.618        0.0452         0.082      11
   4  -245.23866    415.493        0.0321        -0.047      13

VASP's OSZICAR for S12, on the final 5×5×2 k-mesh:
       N       E                     dE             d eps       ncg     rms          rms(c)
DAV:   1    -0.245246262858E+03   -0.24525E+03   -0.39249E+00  7904   0.149E+01    0.193E+00
DAV:   2    -0.245243619000E+03    0.26439E-02   -0.34450E-01 10432   0.404E+00    0.138E+00
DAV:   3    -0.245241955821E+03    0.16632E-02   -0.29299E-02 10432   0.109E+00    0.892E-01
DAV:   4    -0.245241064269E+03    0.89155E-03   -0.59221E-03 10656   0.459E-01    0.224E-01
DAV:   5    -0.245240991950E+03    0.72319E-04   -0.15782E-03 11208   0.282E-01    0.205E-01
DAV:   6    -0.245241035960E+03   -0.44010E-04   -0.39737E-04 10064   0.107E-01    0.123E-01
DAV:   7    -0.245241016011E+03    0.19949E-04   -0.10269E-04  9656   0.957E-02    0.465E-02
DAV:   8    -0.245241021802E+03   -0.57913E-05   -0.32133E-05  6544   0.503E-02
   1 F= -.24524102E+03 E0= -.24524102E+03  d E =-.115251E-24

S13, as DFT relaxed it:
P1; a 5.250, b 5.267, c 15.412, α 99.5, β 98.7, γ 91.4
K 0.610 0.885 0.758
K 0.364 0.111 0.256
K 0.787 0.043 0.097
K 0.545 0.292 0.597
K 0.468 0.699 0.418
K 0.197 0.958 0.917
Ag 0.878 0.612 0.257
Ag 0.107 0.391 0.757
Se 0.278 0.522 0.109
Se 0.022 0.783 0.610
Se 0.917 0.219 0.404
Se 0.710 0.478 0.906
O 0.098 0.912 0.721
O 0.968 0.539 0.400
O 0.031 0.437 0.901
O 0.585 0.399 0.795
O 0.886 0.092 0.293
O 0.069 0.465 0.615
O 0.959 0.566 0.114
O 0.403 0.599 0.220
O 0.693 0.804 0.926
O 0.696 0.794 0.591
O 0.291 0.195 0.088
O 0.608 0.202 0.424
K has 6 O at 2.66–2.98 Å; Ag has 4 O at 2.28–2.49 Å; Se has 3 O at 1.70–1.72 Å.

The relaxation of S13 on the coarser k-mesh, printed by the script:
step   energy/eV  volume/Å³  force/(eV/Å)  pressure/GPa  cycles
   1  -245.19647    419.281        0.7227         0.962      11
   2  -245.19244    410.943        0.7481         1.581      11
   3   -245.2415    415.517         0.041         0.066      12
   4   -245.2396    415.346        0.0468        -0.124      11
   5   -245.2424    414.984        0.0087        -0.005      11

VASP's OSZICAR for S13, on the final 5×5×2 k-mesh:
       N       E                     dE             d eps       ncg     rms          rms(c)
DAV:   1    -0.245250908047E+03   -0.24525E+03   -0.39197E+00  7930   0.149E+01    0.193E+00
DAV:   2    -0.245248286908E+03    0.26211E-02   -0.34416E-01 10464   0.406E+00    0.138E+00
DAV:   3    -0.245246703626E+03    0.15833E-02   -0.29086E-02 10463   0.109E+00    0.893E-01
DAV:   4    -0.245245821287E+03    0.88234E-03   -0.58883E-03 10744   0.465E-01    0.224E-01
DAV:   5    -0.245245748029E+03    0.73258E-04   -0.16029E-03 11280   0.292E-01    0.205E-01
DAV:   6    -0.245245791082E+03   -0.43053E-04   -0.39228E-04 10064   0.107E-01    0.126E-01
DAV:   7    -0.245245772643E+03    0.18439E-04   -0.97701E-05  9600   0.950E-02    0.487E-02
DAV:   8    -0.245245778631E+03   -0.59883E-05   -0.33507E-05  6688   0.509E-02
   1 F= -.24524578E+03 E0= -.24524578E+03  d E =-.164594E-21

S14, as DFT relaxed it:
P1; a 6.936, b 10.632, c 11.358, α 90.5, β 90.5, γ 91.0
K 0.144 0.896 0.129
K 0.978 0.767 0.385
K 0.031 0.237 0.125
K 0.841 0.561 0.118
K 0.143 0.443 0.374
K 0.505 0.753 0.361
K 0.193 0.900 0.631
K 0.948 0.765 0.854
K 0.051 0.236 0.629
K 0.825 0.101 0.883
K 0.856 0.547 0.620
K 0.135 0.446 0.874
Ag 0.873 0.102 0.383
Ag 0.541 0.234 0.130
Ag 0.447 0.766 0.883
Ag 0.559 0.228 0.624
Se 0.652 0.912 0.118
Se 0.346 0.095 0.386
Se 0.655 0.405 0.374
Se 0.321 0.590 0.119
Se 0.693 0.919 0.602
Se 0.330 0.091 0.898
Se 0.644 0.411 0.867
Se 0.357 0.586 0.630
O 0.802 0.039 0.131
O 0.739 0.349 0.243
O 0.794 0.327 0.473
O 0.244 0.952 0.367
O 0.331 0.103 0.050
O 0.221 0.444 0.116
O 0.756 0.551 0.379
O 0.161 0.192 0.348
O 0.199 0.663 0.009
O 0.781 0.796 0.180
O 0.218 0.655 0.239
O 0.704 0.944 0.452
O 0.835 0.035 0.658
O 0.740 0.335 0.747
O 0.761 0.339 0.979
O 0.194 0.958 0.877
O 0.343 0.110 0.538
O 0.224 0.451 0.631
O 0.763 0.551 0.862
O 0.178 0.205 0.858
O 0.258 0.664 0.516
O 0.832 0.790 0.617
O 0.263 0.666 0.749
O 0.672 0.882 0.968
K has 6 to 8 O at 2.55–3.10 Å; Ag has 2 or 3 O at 2.15–2.55 Å; Se has 3 O at 1.68–1.73 Å.

The relaxation of S14 on the coarser k-mesh, printed by the script:
step   energy/eV  volume/Å³  force/(eV/Å)  pressure/GPa  cycles
   1   -490.2921    848.725         0.795         0.913       9
   2  -490.29415    831.846         0.823         1.418      12
   3  -490.37363    838.088        0.2619        -0.037      12
   4  -490.38908    839.876        0.2552        -0.307      12
   5  -490.39174    838.941        0.1186        -0.037      12
   6  -490.39656    836.826        0.1288         0.167      12
   7  -490.40022    837.133        0.0821        -0.016      13
   8  -490.39989    838.035        0.0792        -0.093      12
   9  -490.40116    837.417        0.0328        -0.017      11

VASP's OSZICAR for S14, on the final 4×2×2 k-mesh:
       N       E                     dE             d eps       ncg     rms          rms(c)
DAV:   1    -0.490422062096E+03   -0.49042E+03   -0.77162E+00  7440   0.149E+01    0.242E+00
DAV:   2    -0.490424048845E+03   -0.19867E-02   -0.69751E-01  9680   0.426E+00    0.212E+00
DAV:   3    -0.490422014394E+03    0.20345E-02   -0.48066E-02  9752   0.970E-01    0.151E+00
DAV:   4    -0.490419267183E+03    0.27472E-02   -0.13256E-02  9856   0.571E-01    0.323E-01
DAV:   5    -0.490419157322E+03    0.10986E-03   -0.41346E-03 10096   0.340E-01    0.323E-01
DAV:   6    -0.490419245747E+03   -0.88425E-04   -0.12938E-03  9160   0.174E-01    0.170E-01
DAV:   7    -0.490419212733E+03    0.33014E-04   -0.17855E-04  8440   0.106E-01    0.917E-02
DAV:   8    -0.490419222938E+03   -0.10205E-04   -0.92783E-05  7040   0.566E-02
   1 F= -.49041922E+03 E0= -.49041922E+03  d E =-.110248E-60

S15, as DFT relaxed it:
P1; a 5.722, b 7.055, c 15.980, α 90.1, β 99.7, γ 93.0
K 0.017 0.167 0.002
K 0.546 0.507 0.123
K 0.945 0.645 0.978
K 0.090 0.796 0.201
K 0.202 0.485 0.435
K 0.665 0.695 0.342
K 0.807 0.842 0.568
K 0.351 0.638 0.674
K 0.432 0.854 0.884
Ag 0.658 0.200 0.337
Ag 0.331 0.126 0.655
Ag 0.903 0.431 0.773
Se 0.086 0.309 0.221
Se 0.548 0.986 0.109
Se 0.746 0.343 0.563
Se 0.264 0.986 0.442
Se 0.444 0.344 0.876
Se 0.904 0.034 0.772
O 0.338 0.413 0.277
O 0.872 0.404 0.270
O 0.056 0.431 0.129
O 0.582 0.871 0.204
O 0.297 0.877 0.055
O 0.759 0.890 0.062
O 0.890 0.503 0.637
O 0.455 0.350 0.579
O 0.738 0.471 0.474
O 0.277 0.855 0.531
O 0.139 0.829 0.365
O 0.560 0.997 0.430
O 0.600 0.339 0.975
O 0.189 0.445 0.892
O 0.580 0.527 0.829
O 0.941 0.935 0.869
O 0.654 0.925 0.719
O 0.124 0.936 0.727
K has 6 to 8 O at 2.52–3.15 Å; Ag has 3 O at 2.16–2.49 Å; Se has 3 O at 1.68–1.73 Å.

The relaxation of S15 on the coarser k-mesh, printed by the script:
step   energy/eV  volume/Å³  force/(eV/Å)  pressure/GPa  cycles
   1  -367.70035    640.817        0.8012         0.924      13
   2  -367.69261    628.071        0.8184         1.552      12
   3   -367.7741    635.725        0.1135        -0.027      12
   4  -367.76261    634.027        0.2153        -0.139      12
   5  -367.77803    634.799        0.0708         0.029      12
   6  -367.78029    635.045          0.04        -0.042      11

VASP's OSZICAR for S15, on the final 4×4×2 k-mesh:
       N       E                     dE             d eps       ncg     rms          rms(c)
DAV:   1    -0.367856629419E+03   -0.36786E+03   -0.63262E+00  9760   0.171E+01    0.244E+00
DAV:   2    -0.367813228830E+03    0.43401E-01   -0.10442E+00 11696   0.687E+00    0.199E+00
DAV:   3    -0.367802452294E+03    0.10777E-01   -0.10056E-01 12784   0.186E+00    0.130E+00
DAV:   4    -0.367788435183E+03    0.14017E-01   -0.22307E-02 12792   0.176E+00    0.463E-01
DAV:   5    -0.367782969376E+03    0.54658E-02   -0.20807E-02 13024   0.114E+00    0.317E-01
DAV:   6    -0.367783399510E+03   -0.43013E-03   -0.11126E-02 11176   0.536E-01    0.244E-01
DAV:   7    -0.367782774309E+03    0.62520E-03   -0.93308E-04 11880   0.232E-01    0.142E-01
DAV:   8    -0.367782413759E+03    0.36055E-03   -0.77072E-04 10888   0.198E-01    0.502E-02
DAV:   9    -0.367782313873E+03    0.99885E-04   -0.40076E-04 11952   0.149E-01    0.399E-02
DAV:  10    -0.367782321329E+03   -0.74556E-05   -0.31646E-04 10712   0.749E-02    0.235E-02
DAV:  11    -0.367782318442E+03    0.28867E-05   -0.40896E-05  7664   0.431E-02
   1 F= -.36778232E+03 E0= -.36778232E+03  d E =-.413115E-49
